# A pull to the peak of the stress for S134: LiPa2Cr6CuO24

Its self-consistent runs, the preliminary ones and those for corrections included. Energies and band edges depend on the cutoff and k-points, and different programs and functionals share no zero. A gap that is reported also takes in k-points off these meshes
| Program | Functional | Cutoff (eV) | Cell | Å³/atom | k-points | Energy (eV) | Band edges on its mesh (eV) | Pressure (GPa) | Largest force (eV/Å) |
| --- | --- | --- | --- | --- | --- | --- | --- | --- | --- |
| Our DFT code | r2scan+rvv10 | 500 | Li1Cu1Cr6Pa2O24 | 13.194 | 23 | −68084.57352 | 6.1719 6.8744 | 0.001 | 0.0071 |
| Our DFT code | r2scan+rvv10 | 500 | Li1Cu1Cr6Pa2O24 | 13.194 | 52 | −68084.57356 | 6.1796 6.8694 | 0.001 | 0.0071 |
| Our DFT code | r2scan+rvv10 | 500 | Li1Cu1Cr6Pa2O24 | 13.194 | 50 | −68084.57362 | 6.1710 6.8694 | 0.001 | 0.0071 |
| Our DFT code | r2scan+rvv10 | 500 | Li1Cu1Cr6Pa2O24 | 13.251 | 43 | −68084.56474 | 6.1219 6.8197 | −0.115 | 0.0013 |
| Our DFT code | r2scan+rvv10 | 500 | Li1Cu1Cr6Pa2O24 | 13.384 | 43 | −68084.55333 | 5.9860 6.6974 | −0.648 | 0.0014 |
| Our DFT code | r2scan+rvv10 | 500 | Li1Cu1Cr6Pa2O24 | 13.384 | 43 | −68084.55577 | 5.9867 6.6912 | −0.645 | 0.0020 |
| Our DFT code | r2scan+rvv10 | 500 | Li1Cu1Cr6Pa2O24 | 13.251 | 43 | −68084.56088 | 6.1291 6.8191 | −0.178 | 0.0015 |
| Our DFT code | r2scan+rvv10 | 500 | Li1Cu1Cr6Pa2O24 | 13.251 | 43 | −68084.55344 | 6.1233 6.8196 | −0.038 | 0.0014 |
| Our DFT code | r2scan+rvv10 | 500 | Li1Cu1Cr6Pa2O24 | 13.251 | 43 | −68084.56118 | 6.1203 6.8234 | −0.114 | 0.0018 |
| Our DFT code | r2scan+rvv10 | 500 | Li1Cu1Cr6Pa2O24 | 13.258 | 43 | −68084.56620 | 6.1165 6.8132 | −0.179 | 0.0023 |
| Our DFT code | r2scan+rvv10 | 500 | Li1Cu1Cr6Pa2O24 | 13.443 | 43 | −68084.45745 | 5.9566 6.6456 | −0.762 | 0.0018 |
| Our DFT code | r2scan+rvv10 | 500 | Li1Cu1Cr6Pa2O24 | 13.429 | 43 | −68084.45768 | 5.9696 6.6579 | −0.697 | 0.0013 |
| Our DFT code | r2scan+rvv10 | 500 | Li1Cu1Cr6Pa2O24 | 13.637 | 43 | −68084.20728 | 5.8201 6.4531 | −1.473 | 0.0016 |
| Our DFT code | r2scan+rvv10 | 500 | Li1Cu1Cr6Pa2O24 | 13.423 | 43 | −68084.25836 | 5.9784 6.6648 | −0.820 | 0.0023 |
| Our DFT code | r2scan+rvv10 | 500 | Li1Cu1Cr6Pa2O24 | 13.413 | 43 | −68084.26094 | 5.9830 6.6782 | −0.723 | 0.0021 |
| Our DFT code | r2scan+rvv10 | 500 | Li1Cu1Cr6Pa2O24 | 13.413 | 43 | −68084.26096 | 5.9827 6.6772 | −0.739 | 0.0008 |
| Our DFT code | r2scan+rvv10 | 500 | Li1Cu1Cr6Pa2O24 | 13.352 | 43 | −68084.25280 | 5.8078 6.6887 | 0.051 | 0.0018 |
| Our DFT code | r2scan+rvv10 | 500 | Li1Cu1Cr6Pa2O24 | 13.474 | 43 | −68084.35928 | 5.6946 6.5857 | 0.105 | 0.0020 |
| Our DFT code | r2scan+rvv10 | 500 | Li1Cu1Cr6Pa2O24 | 13.711 | 43 | −68084.39595 | 5.4594 6.3673 | −0.279 | 0.0016 |
| Our DFT code | r2scan+rvv10 | 500 | Li1Cu1Cr6Pa2O24 | 13.852 | 43 | −68084.41530 | 5.2960 6.2498 | −0.468 | 0.0018 |
| Our DFT code | r2scan+rvv10 | 500 | Li1Cu1Cr6Pa2O24 | 13.952 | 43 | −68084.40297 | 5.1815 6.1665 | −0.884 | 0.0017 |
| Our DFT code | r2scan+rvv10 | 500 | Li1Cu1Cr6Pa2O24 | 13.815 | 43 | −68084.43182 | 5.3039 6.2856 | −0.450 | 0.0015 |
| Our DFT code | r2scan+rvv10 | 500 | Li1Cu1Cr6Pa2O24 | 13.756 | 43 | −68084.43824 | 5.3420 6.3372 | −0.331 | 0.0023 |
| Our DFT code | r2scan+rvv10 | 500 | Li1Cu1Cr6Pa2O24 | 13.651 | 43 | −68084.44392 | 5.4026 6.4311 | −0.105 | 0.0014 |
| Our DFT code | r2scan+rvv10 | 500 | Li1Cu1Cr6Pa2O24 | 13.668 | 23 | −68084.44421 | 5.3850 6.4166 | −0.141 | 0.0013 |
| Our DFT code | r2scan+rvv10 | 500 | Li1Cu1Cr6Pa2O24 | 13.666 | 23 | −68084.44425 | 5.3849 6.4180 | −0.134 | 0.0015 |
| Our DFT code | r2scan+rvv10 | 500 | Li1Cu1Cr6Pa2O24 | 13.427 | 43 | −68084.34699 | 6.0306 6.6494 | −0.791 | 0.0011 |
| Our DFT code | r2scan+rvv10 | 500 | Li1Cu1Cr6Pa2O24 | 13.307 | 43 | −68084.35933 | 6.1254 6.7704 | −0.512 | 0.0015 |
| Our DFT code | r2scan+rvv10 | 500 | Li1Cu1Cr6Pa2O24 | 13.317 | 43 | −68084.36000 | 6.1183 6.7607 | −0.522 | 0.0028 |
| Our DFT code | r2scan+rvv10 | 500 | Li1Cu1Cr6Pa2O24 | 13.312 | 43 | −68084.36002 | 6.1229 6.7654 | −0.504 | 0.0023 |
| Our DFT code | r2scan+rvv10 | 500 | Li1Cu1Cr6Pa2O24 | 13.388 | 43 | −68084.26380 | 5.7589 6.6347 | −0.223 | 0.0019 |
| Our DFT code | r2scan+rvv10 | 500 | Li1Cu1Cr6Pa2O24 | 13.378 | 43 | −68084.40795 | 5.7717 6.6541 | 0.026 | 0.0026 |
| Our DFT code | r2scan+rvv10 | 500 | Li1Cu1Cr6Pa2O24 | 13.486 | 43 | −68084.44409 | 5.6737 6.5646 | −0.032 | 0.0020 |
| Our DFT code | r2scan+rvv10 | 500 | Li1Cu1Cr6Pa2O24 | 13.601 | 43 | −68084.45437 | 5.5632 6.4620 | −0.198 | 0.0021 |
| Our DFT code | r2scan+rvv10 | 500 | Li1Cu1Cr6Pa2O24 | 13.628 | 43 | −68084.45544 | 5.5373 6.4375 | −0.238 | 0.0018 |
| Our DFT code | r2scan+rvv10 | 500 | Li1Cu1Cr6Pa2O24 | 13.624 | 43 | −68084.45554 | 5.5406 6.4404 | −0.230 | 0.0019 |
| Our DFT code | r2scan+rvv10 | 500 | Li1Cu1Cr6Pa2O24 | 13.619 | 43 | −68084.45554 | 5.5444 6.4442 | −0.222 | 0.0018 |
| Our DFT code | r2scan+rvv10 | 500 | Li1Cu1Cr6Pa2O24 | 13.363 | 43 | −68084.31494 | 6.0576 6.7210 | −0.646 | 0.0021 |
| Our DFT code | r2scan+rvv10 | 500 | Li1Cu1Cr6Pa2O24 | 13.358 | 43 | −68084.31493 | 6.0634 6.7253 | −0.634 | 0.0022 |
| Our DFT code | r2scan+rvv10 | 500 | Li1Cu1Cr6Pa2O24 | 13.462 | 43 | −68084.20071 | 5.8858 6.6334 | −0.745 | 0.0015 |
| Our DFT code | r2scan+rvv10 | 500 | Li1Cu1Cr6Pa2O24 | 13.474 | 43 | −68084.20230 | 5.8485 6.6216 | −0.663 | 0.0018 |
| Our DFT code | r2scan+rvv10 | 500 | Li1Cu1Cr6Pa2O24 | 13.527 | 43 | −68084.30427 | 5.6271 6.5041 | −0.525 | 0.0019 |
| Our DFT code | r2scan+rvv10 | 500 | Li1Cu1Cr6Pa2O24 | 13.652 | 43 | −68084.42771 | 5.5038 6.3979 | −0.616 | 0.0015 |
| Our DFT code | r2scan+rvv10 | 500 | Li1Cu1Cr6Pa2O24 | 13.504 | 43 | −68084.46497 | 5.6535 6.5482 | −0.127 | 0.0028 |
| Our DFT code | r2scan+rvv10 | 500 | Li1Cu1Cr6Pa2O24 | 13.503 | 43 | −68084.46874 | 5.6571 6.5493 | −0.092 | 0.0021 |
| Our DFT code | r2scan+rvv10 | 500 | Li1Cu1Cr6Pa2O24 | 13.525 | 43 | −68084.46959 | 5.6367 6.5282 | −0.123 | 0.0013 |
| Our DFT code | r2scan+rvv10 | 500 | Li1Cu1Cr6Pa2O24 | 13.531 | 43 | −68084.46962 | 5.6310 6.5226 | −0.135 | 0.0019 |
